# Excerpts of the DFT runs: KV12Ag2Au9O36

Calculated with VASP (r²SCAN+rVV10).

The nominal charges in KV12Ag2Au9O36 are K +1, V +5, Ag +1, Au +1 and O -2.

VASP, the last line of OSZICAR for every state that had DFT:
polymorph S420, state S420, 60 atoms: 1 F= -.99647877E+03 E0= -.99647877E+03  d E =-.329955E-65
    E0 / atoms = -996.47877 / 60 = -16.60798 eV
polymorph F1, state F1-4, 60 atoms: 1 F= -.99641644E+03 E0= -.99641644E+03  d E =-.226769E-27
    E0 / atoms = -996.41644 / 60 = -16.60694 eV
polymorph S529, state S529, 60 atoms: 1 F= -.99634218E+03 E0= -.99634218E+03  d E =-.128076E-10
    E0 / atoms = -996.34218 / 60 = -16.60570 eV
polymorph F2, state F2-1, 60 atoms: 1 F= -.99631407E+03 E0= -.99631407E+03  d E =-.107989E-15
    E0 / atoms = -996.31407 / 60 = -16.60523 eV
polymorph S297, state S297, 60 atoms: 1 F= -.99619867E+03 E0= -.99619867E+03  d E =-.268354E-17
    E0 / atoms = -996.19867 / 60 = -16.60331 eV
polymorph S374, state S374, 60 atoms: 1 F= -.99614435E+03 E0= -.99614435E+03  d E =-.110098E-17
    E0 / atoms = -996.14435 / 60 = -16.60241 eV
polymorph S401, state S401, 60 atoms: 1 F= -.99612082E+03 E0= -.99612082E+03  d E =-.261625E-47
    E0 / atoms = -996.12082 / 60 = -16.60201 eV
polymorph S126, state S126, 60 atoms: 1 F= -.99572317E+03 E0= -.99572317E+03  d E =-.708062E-20
    E0 / atoms = -995.72317 / 60 = -16.59539 eV
polymorph F1, state F1-1, 60 atoms: 1 F= -.99560701E+03 E0= -.99560701E+03  d E =-.127485E-32
    E0 / atoms = -995.60701 / 60 = -16.59345 eV
polymorph S5, state S5, 60 atoms: 1 F= -.99550941E+03 E0= -.99550941E+03  d E =-.631368E-71
    E0 / atoms = -995.50941 / 60 = -16.59182 eV
polymorph S4, state S4, 60 atoms: 1 F= -.99534459E+03 E0= -.99534459E+03  d E =-.359560E-56
    E0 / atoms = -995.34459 / 60 = -16.58908 eV
polymorph S6, state S6, 60 atoms: 1 F= -.99532197E+03 E0= -.99532197E+03  d E =-.197559E-44
    E0 / atoms = -995.32197 / 60 = -16.58870 eV
polymorph F2, state F2-13, 60 atoms: 1 F= -.99529890E+03 E0= -.99529890E+03  d E =-.251089E-29
    E0 / atoms = -995.29890 / 60 = -16.58832 eV
polymorph F3, state F3-1, 60 atoms: 1 F= -.99526575E+03 E0= -.99526575E+03  d E =-.107289E-37
    E0 / atoms = -995.26575 / 60 = -16.58776 eV
polymorph S7, state S7, 60 atoms: 1 F= -.99526154E+03 E0= -.99526154E+03  d E =-.244863E-59
    E0 / atoms = -995.26154 / 60 = -16.58769 eV
polymorph S8, state S8, 60 atoms: 1 F= -.99525625E+03 E0= -.99525625E+03  d E =-.507702E-48
    E0 / atoms = -995.25625 / 60 = -16.58760 eV
polymorph F3, state F3-27, 60 atoms: 1 F= -.99480314E+03 E0= -.99480314E+03  d E =-.435832E-58
    E0 / atoms = -994.80314 / 60 = -16.58005 eV
polymorph F3, state F3-101, 60 atoms: 1 F= -.99462254E+03 E0= -.99462254E+03  d E =-.377359E-56
    E0 / atoms = -994.62254 / 60 = -16.57704 eV
polymorph F1, state F1-SQS, 60 atoms: 1 F= -.99450804E+03 E0= -.99450804E+03  d E =-.399184E-21
    E0 / atoms = -994.50804 / 60 = -16.57513 eV
The same for the competing phases that are in no reaction up to 1200 K:
AgAu3, 4 atoms: 1 F= -.16728366E+03 E0= -.16728143E+03  d E =-.446479E-02
    E0 / atoms = -167.28143 / 4 = -41.82036 eV

VASP's OSZICAR for state S420:
       N       E                     dE             d eps       ncg     rms          rms(c)
DAV:   1    -0.998518336269E+03   -0.99852E+03   -0.18268E+01 13336   0.321E+01    0.104E+01
DAV:   2    -0.998853042738E+03   -0.33471E+00   -0.90457E+00 13208   0.450E+01    0.194E+01
DAV:   3    -0.996464812112E+03    0.23882E+01   -0.22870E+00 12952   0.251E+01    0.102E+01
DAV:   4    -0.996516690825E+03   -0.51879E-01   -0.47677E-01 13848   0.524E+00    0.115E+01
DAV:   5    -0.996604587838E+03   -0.87897E-01   -0.50362E-01 13952   0.667E+00    0.523E+00
DAV:   6    -0.996520859896E+03    0.83728E-01   -0.28382E-01 13248   0.565E+00    0.234E+00
DAV:   7    -0.996511024082E+03    0.98358E-02   -0.48217E-02 14112   0.160E+00    0.203E+00
DAV:   8    -0.996494056354E+03    0.16968E-01   -0.15439E-02 13712   0.891E-01    0.155E+00
DAV:   9    -0.996481361478E+03    0.12695E-01   -0.25425E-02 13296   0.990E-01    0.784E-01
DAV:  10    -0.996480157058E+03    0.12044E-02   -0.62814E-03 14064   0.604E-01    0.602E-01
DAV:  11    -0.996479170799E+03    0.98626E-03   -0.26177E-03 12960   0.313E-01    0.397E-01
DAV:  12    -0.996478726974E+03    0.44383E-03   -0.26227E-03 13120   0.258E-01    0.195E-01
DAV:  13    -0.996478767829E+03   -0.40855E-04   -0.68063E-04 12224   0.150E-01    0.125E-01
DAV:  14    -0.996478771447E+03   -0.36182E-05   -0.10288E-04  7528   0.759E-02
   1 F= -.99647877E+03 E0= -.99647877E+03  d E =-.329955E-65

VASP's OUTCAR for state S420, positions and forces, with the atoms in the order O O O O O O O O O O O O O O O O O O O O O O O O O O O O O O O O O O O O K V V V V V V V V V V V V Ag Ag Au Au Au Au Au Au Au Au Au:
 POSITION                                       TOTAL-FORCE (eV/Angst)
 -----------------------------------------------------------------------------------
      1.15245      1.28405      1.47171         0.000692      0.003776      0.004675
      2.40971      3.18133      2.84903         0.001457     -0.008969     -0.007636
      8.03973      7.87330     11.46672         0.006581      0.004567      0.001319
      8.77422      2.08093      3.94016         0.003404     -0.012690     -0.001564
      6.65165      9.88954      9.54399        -0.004741      0.007535      0.004740
      8.74428      3.81615      1.64095         0.001293     -0.006779     -0.003619
      4.39430     11.22119      8.63840         0.003055      0.008588      0.002618
     10.68124      9.49417      5.03301         0.017243     -0.008970     -0.014964
      4.23472      9.12062     10.59938        -0.001588      0.010458      0.001100
      5.50988     11.66999     11.21207        -0.007801      0.005025     -0.010794
      6.35969      4.02713      7.76999         0.007224      0.006133      0.001518
      3.43628      5.04421      0.78510         0.003646     -0.009684     -0.009195
      9.78700     10.08072      9.41255         0.002590      0.006747     -0.000583
     11.24808     11.59900     11.06570         0.004399      0.001712     -0.000615
      3.40486      3.78635      7.48584         0.017967      0.023268      0.015756
      8.79867     10.55946     11.95767         0.001271     -0.000270      0.001843
      2.48118      6.02151      5.69760         0.001241      0.006733      0.003183
      4.42492      4.33574     10.04139        -0.010184     -0.000960     -0.011042
      8.82608      7.01137      4.64584         0.004191     -0.000286     -0.003893
      6.34613      4.60350      0.41609        -0.000523     -0.000481     -0.005695
      8.79839      5.06586      6.71900         0.003365     -0.000512      0.009068
      9.80244      7.65282      7.25845        -0.012631      0.000591     -0.005900
      6.44857      7.46801      3.23728         0.000344      0.008129      0.002515
      7.92881      5.45726      9.35116         0.002925      0.000974      0.000033
      5.47696      5.90330      5.53075        -0.009402      0.012574      0.014665
      6.63820      7.51873      7.34190        -0.016082     -0.029121     -0.027046
     12.18288      7.88411      3.52079         0.004582      0.018145      0.004899
      4.26029      6.45044      8.11080         0.002219     -0.005702     -0.005432
      6.82412      1.37391      1.27758        -0.011961      0.017570      0.015292
      4.34757      8.50921      6.11010         0.001030     -0.009059     -0.003836
      4.37866      2.40734      0.24400        -0.002645      0.009906     -0.000098
      1.91533      5.28678      9.10098         0.006241     -0.007847     -0.003784
      8.77322      8.81181      2.37652         0.000939      0.003516      0.004050
      5.39981      3.00485      2.84253        -0.003932     -0.007108     -0.016200
     10.69992      8.19503     11.86409        -0.003887      0.003948      0.000623
      7.37431      9.40142      4.77784        -0.005341     -0.007900      0.009454
      5.99249      6.96809     10.19764        -0.001402      0.002578      0.000603
      0.88250      2.57158      2.46598        -0.002797      0.015598      0.004130
     12.27806      9.08057      4.64354        -0.028797     -0.000277      0.010068
      5.23413     10.53685     10.03622         0.017040     -0.022088     -0.000216
      7.98784      4.38640      8.15949        -0.012186     -0.009260     -0.005084
      9.66567     11.22280     10.58948         0.001031     -0.010781      0.003297
      7.98369      4.26453      0.07722        -0.007853     -0.002770      0.005438
      9.67032      6.46762      6.11707         0.003431     -0.014092     -0.002420
      7.86513      8.18265      3.76671         0.001080      0.000955     -0.012424
      5.21412      7.05038      6.69860         0.028807      0.008813      0.016175
      3.50499      4.93271      8.65910        -0.018819     -0.009911      0.001908
      5.25421      1.83362      1.69759         0.017322     -0.016356     -0.005671
      3.53870      8.62009     12.16367         0.001534     -0.005025      0.007205
      8.18097      8.98034      8.16416         0.008447      0.006447      0.006603
     11.48621      8.81241      8.40688        -0.001975      0.009077      0.005193
      3.26446      2.44604      6.06329        -0.002987      0.002609      0.006919
      6.30861      2.58229      6.37506        -0.007838      0.003673      0.001306
      3.44886      6.46038      2.16317         0.000974      0.000533     -0.005324
      2.45872      4.61449      4.25298         0.007830     -0.005202     -0.000224
      6.37504      6.03990      1.83688        -0.005387     -0.004353     -0.005173
      5.43977      4.45626      4.18722         0.003776     -0.000985      0.005567
     11.29524     13.02862     12.47361         0.005633      0.010035     -0.006492
      1.87593      6.72158     10.50063        -0.013073     -0.003774      0.012650
      5.46435      8.27970      0.10633        -0.000969      0.000994     -0.009489
 -----------------------------------------------------------------------------------
    total drift:                               -0.011565     -0.001948     -0.014355
